# Self-consistent phonons for S6: Na5SbO

Its self-consistent runs, the preliminary ones and those for corrections included. Energies and band edges depend on the cutoff and k-points, and different programs and functionals share no zero. A gap that is reported also takes in k-points off these meshes
| Program | Functional | Cutoff (eV) | Cell | Å³/atom | k-points | Energy (eV) | Band edges on its mesh (eV) | Pressure (GPa) | Largest force (eV/Å) |
| --- | --- | --- | --- | --- | --- | --- | --- | --- | --- |
| Our DFT code | r2scan+rvv10 | 500 | Na10Sb2O2 | 21.192 | 12 | −29020.07996 | 4.1361 5.4361 | 0.178 | 0.0169 |
| Our DFT code | r2scan+rvv10 | 500 | Na10Sb2O2 | 21.356 | 12 | −29020.08281 | 4.0755 5.3554 | 0.002 | 0.0040 |
| Our DFT code | r2scan+rvv10 | 500 | Na10Sb2O2 | 21.356 | 48 | −29020.08673 | 4.0745 5.3550 | 0.006 | 0.0043 |
| Our DFT code | r2scan+rvv10 | 500 | Na10Sb2O2 | 21.356 | 16 | −29020.08712 | 4.0307 5.8141 | 0.006 | 0.0041 |
| Our DFT code | r2scan+rvv10 | 500 | Na20Sb4O4 | 22.009 | 8 | −58038.65192 | 3.8059 5.4569 | −0.109 | 2.3442 |
| Our DFT code | r2scan+rvv10 | 500 | Na20Sb4O4 | 22.009 | 8 | −58038.99825 | 3.7697 5.4713 | −0.407 | 1.1307 |
| Our DFT code | r2scan+rvv10 | 500 | Na20Sb4O4 | 22.009 | 8 | −58039.15662 | 3.8250 5.4595 | −0.383 | 1.0997 |
| Our DFT code | r2scan+rvv10 | 500 | Na20Sb4O4 | 22.009 | 8 | −58038.90237 | 3.8345 5.4774 | −0.070 | 1.3138 |
| Our DFT code | r2scan+rvv10 | 500 | Na20Sb4O4 | 22.009 | 8 | −58038.88397 | 3.8221 5.4584 | −0.286 | 1.3977 |
| Our DFT code | r2scan+rvv10 | 500 | Na20Sb4O4 | 22.009 | 8 | −58039.08299 | 3.8560 5.4807 | −0.091 | 1.1342 |
| Our DFT code | r2scan+rvv10 | 500 | Na20Sb4O4 | 22.009 | 8 | −58038.87260 | 3.8441 5.4647 | −0.076 | 1.5479 |
| Our DFT code | r2scan+rvv10 | 500 | Na20Sb4O4 | 22.009 | 8 | −58039.12263 | 3.8495 5.4539 | −0.056 | 1.1337 |
| Our DFT code | r2scan+rvv10 | 500 | Na20Sb4O4 | 22.009 | 8 | −58038.87684 | 3.8702 5.4517 | 0.133 | 1.5118 |
| Our DFT code | r2scan+rvv10 | 500 | Na20Sb4O4 | 22.009 | 8 | −58038.82902 | 3.7810 5.4783 | −0.090 | 1.1751 |
| Our DFT code | r2scan+rvv10 | 500 | Na20Sb4O4 | 22.009 | 8 | −58038.93863 | 3.8427 5.4768 | −0.089 | 1.7356 |
| Our DFT code | r2scan+rvv10 | 500 | Na20Sb4O4 | 22.009 | 8 | −58038.82506 | 3.8004 5.4442 | −0.030 | 1.1299 |
| Our DFT code | r2scan+rvv10 | 500 | Na20Sb4O4 | 22.009 | 8 | −58039.21103 | 3.8441 5.4704 | −0.380 | 1.1999 |
| Our DFT code | r2scan+rvv10 | 500 | Na20Sb4O4 | 22.009 | 8 | −58038.95631 | 3.8163 5.4717 | −0.175 | 1.1156 |
